# Phonons of Ge in DFT: Np5Ge4F28

Calculated with VASP (r²SCAN+rVV10) and phonopy.

## The displacements

| Run | Atom | Displacement (Å) | Energy above the undisplaced cell (meV) | Restoring force over displacement (eV/Å²) | Electronic steps |
| --- | --- | --- | --- | --- | --- |
| 1 | Ge 1 | 0.0107 −0.0160 0.0053 | 2.44 | 11.604 | 5 |
| 2 | Ge 1 | −0.0107 0.0160 −0.0053 | 2.48 | 12.010 | 30 |

## The run that the report quotes

```
DAV:  24    -0.537728259952E+03    0.16794E-04   -0.27528E-05  6712   0.700E-02    0.267E-01
DAV:  25    -0.537728268065E+03   -0.81126E-05   -0.35394E-06  3652   0.446E-02    0.263E-01
DAV:  26    -0.537728270291E+03   -0.22256E-05   -0.19148E-06  2916   0.428E-02    0.254E-01
DAV:  27    -0.537728261095E+03    0.91961E-05   -0.15769E-05  4620   0.128E-01    0.209E-01
DAV:  28    -0.537728275915E+03   -0.14820E-04   -0.18383E-05  6076   0.135E-01    0.168E-01
DAV:  29    -0.537728279237E+03   -0.33220E-05   -0.17417E-05  5744   0.375E-02    0.158E-01
DAV:  30    -0.537728279560E+03   -0.32320E-06   -0.80835E-06  4356   0.224E-02
   1 F= -.53772828E+03 E0= -.53772828E+03  d E =-.460835E-24
```

```
  FREE ENERGIE OF THE ION-ELECTRON SYSTEM (eV)
  ---------------------------------------------------
  free  energy   TOTEN  =      -537.72827956 eV

  energy  without entropy=     -537.72827956  energy(sigma->0) =     -537.72827956
 POSITION                                       TOTAL-FORCE (eV/Angst)
 -----------------------------------------------------------------------------------
      5.64482     -8.46723      2.82241         0.129944     -0.191449      0.064545
      5.65551     -0.00000     -5.65551         0.005818      0.000216      0.002255
      5.65551      2.82775     -2.82775         0.000944      0.000305      0.001165
     -2.82775     -2.82775     -5.65551        -0.004956     -0.006892     -0.003863
      8.48326      0.00000     -2.82775        -0.001955     -0.003740     -0.000998
      2.82775      0.00000     -8.48326        -0.004168      0.003214      0.000404
      0.00000     -2.82775     -2.82775         0.002693     -0.002715      0.000485
      2.82775     -2.82775      0.00000        -0.004912      0.004687      0.004674
      0.00000     -5.65551     -5.65551         0.000069     -0.000267      0.000218
      2.82775     -5.65551     -2.82775        -0.000433      0.000525     -0.000191
     -2.82775      0.00000     -8.48326         0.000956      0.000944      0.001820
      0.00000     -0.00000     -5.65551         0.001674      0.000533     -0.001284
      5.65551     -5.65551     -0.00000         0.001458      0.002559     -0.000462
      2.82775      0.00000     -2.82775         0.000991     -0.005835     -0.000031
      5.65551      0.00000      0.00000        -0.000269      0.001190      0.000095
      2.82775     -2.82775     -5.65551        -0.002461     -0.006337      0.002152
      5.65551     -2.82775     -2.82775        -0.000096      0.000069     -0.000429
      0.00000      2.82775     -8.48326         0.006501      0.004560     -0.003200
      2.82775      2.82775     -5.65551        -0.000530      0.000585     -0.000241
      8.48326     -2.82775      0.00000        -0.000246     -0.000035      0.001034
      1.41388     -9.89714     -4.24163        -0.008782      0.013863     -0.004740
      7.06939      1.41388     -4.24163        -0.001146      0.002216      0.001760
      7.06939      4.24163     -1.41388        -0.000742     -0.000091      0.000259
     -1.41388     -1.41388     -4.24163        -0.000247      0.002897     -0.001010
      4.24163     -7.06939      1.41388        -0.077408      0.081262     -0.073956
      4.24163      1.41388     -7.06939         0.001059     -0.000003      0.000414
      1.41388     -1.41388     -1.41388        -0.052723      0.057817      0.038150
     -1.41388     -4.24163     -7.06938         0.001064     -0.000405     -0.000326
      1.41388     -4.24163     -4.24163        -0.002014      0.002570      0.001191
      4.24163     -4.24163     -1.41388        -0.001458      0.000647     -0.002463
     -1.41388      1.41388     -7.06939        -0.002045      0.001158     -0.002072
      1.41388      1.41388     -4.24163         0.000685     -0.000960     -0.000364
      7.06939     -4.24163      1.41388        -0.000097     -0.000439      0.000424
      4.24163      1.41388     -1.41388        -0.000028      0.000472     -0.000426
      1.41388     -1.41388     -7.06938         0.000526     -0.001328      0.000526
      4.24163     -1.41388     -4.24163        -0.000637      0.002842     -0.000625
      7.06938     -1.41388     -1.41388         0.000451     -0.000676      0.001334
      1.41388      4.24163     -7.06939         0.000171     -0.000490      0.000656
      4.24163      4.24163     -4.24163        -0.000227      0.000836     -0.000220
      4.24163     -4.24163     -7.06938         0.012577      0.035696     -0.026660
 -----------------------------------------------------------------------------------
    total drift:                               -0.000058      0.001546     -0.003810
```

## Frequencies at the wave vectors that the supercell holds, in THz

(−0.300, 0.150, 0.050): 2.15 2.60 5.24 7.62 8.51 8.58

(0.000, −0.500, 0.500): 2.36 2.36 7.19 7.19 8.16 8.16

(−0.200, 0.100, −0.300): 2.54 2.67 4.77 7.92 8.31 8.46

(−0.400, 0.200, 0.400): 3.07 3.37 5.61 6.87 8.24 8.28

(−0.500, 0.250, −0.250): 3.39 3.39 6.20 6.20 8.23 8.23
